# Self-consistent phonons for F1-1: CeTm3Ga2

Its self-consistent runs, the preliminary ones and those for corrections included. Energies and band edges depend on the program, functional, cutoff and k-points
| Program | Functional | Cutoff (eV) | Cell | Å³/atom | k-points | Energy (eV) | Pressure (GPa) | Largest force (eV/Å) |
| --- | --- | --- | --- | --- | --- | --- | --- | --- |
| Our DFT code | pbesol (spin, Tm 4f in the core) | 500 | Ce4Tm12Ga8 | 24.436 | 8 | −158121.51479 | −2.227 | 0.4330 |
| Our DFT code | pbesol (spin, Tm 4f in the core) | 500 | Ce4Tm12Ga8 | 23.464 | 25 | −158121.83709 | 0.008 | 0.0041 |
| Our DFT code | pbesol (spin, Tm 4f in the core) | 500 | Ce4Tm12Ga8 | 23.464 | 25 | −158121.83703 | 0.013 | 0.0060 |
| Our DFT code | pbesol (Tm 4f in the core) | 500 | Ce4Tm12Ga8 | 23.464 | 52 | −158121.83794 | 0.009 | 0.0078 |
| Our DFT code | pbesol (Tm 4f in the core) | 500 | Ce4Tm12Ga8 | 23.464 | 24 | −158121.83074 | 0.091 | 0.0272 |
| Our DFT code | pbesol (Tm 4f in the core) | 500 | Ce8Tm24Ga16 | 24.191 | 12 | −316237.83247 | −0.376 | 2.0799 |
| Our DFT code | pbesol (Tm 4f in the core) | 500 | Ce8Tm24Ga16 | 24.191 | 12 | −316238.81265 | −0.479 | 2.0950 |
| Our DFT code | pbesol (Tm 4f in the core) | 500 | Ce8Tm24Ga16 | 24.191 | 12 | −316238.17196 | 0.114 | 2.7759 |
| Our DFT code | pbesol (Tm 4f in the core) | 500 | Ce8Tm24Ga16 | 24.191 | 12 | −316238.81414 | −0.339 | 2.3706 |
| Our DFT code | pbesol (Tm 4f in the core) | 500 | Ce8Tm24Ga16 | 24.191 | 12 | −316237.80828 | 0.126 | 3.3946 |
| Our DFT code | pbesol (Tm 4f in the core) | 500 | Ce8Tm24Ga16 | 24.191 | 12 | −316238.85228 | −0.448 | 3.6663 |
| Our DFT code | pbesol (Tm 4f in the core) | 500 | Ce8Tm24Ga16 | 24.191 | 12 | −316237.32424 | 0.038 | 3.0032 |
| Our DFT code | pbesol (Tm 4f in the core) | 500 | Ce8Tm24Ga16 | 24.191 | 12 | −316239.03436 | −0.460 | 1.9379 |
| Our DFT code | pbesol (Tm 4f in the core) | 500 | Ce8Tm24Ga16 | 24.191 | 12 | −316238.98225 | −0.409 | 2.1725 |
| Our DFT code | pbesol (Tm 4f in the core) | 500 | Ce8Tm24Ga16 | 24.191 | 12 | −316239.63384 | −0.742 | 1.7261 |
| Our DFT code | pbesol (Tm 4f in the core) | 500 | Ce8Tm24Ga16 | 24.191 | 12 | −316239.04962 | −0.405 | 2.0024 |
| Our DFT code | pbesol (Tm 4f in the core) | 500 | Ce8Tm24Ga16 | 24.191 | 12 | −316237.32652 | −0.283 | 3.2136 |
| Our DFT code | pbesol (Tm 4f in the core) | 500 | Ce8Tm24Ga16 | 24.191 | 12 | −316238.43608 | −0.266 | 2.1598 |
| Our DFT code | pbesol (Tm 4f in the core) | 500 | Ce8Tm24Ga16 | 24.191 | 12 | −316237.93383 | 0.008 | 2.4179 |
